# Searches of neighbouring compositions: KRbV3AgO9

DFT here is VASP in r²SCAN+rVV10. “The potential” is a learned interatomic potential.

RbV2AgO6, as DFT relaxed it:
C2/c; a 10.591, b 10.254, c 5.782, α 90.0, β 102.9, γ 90.0
Rb 4e 0.000 0.299 0.750
V 8f 0.786 0.417 0.208
Ag 4e 0.000 0.102 0.250
O 8f 0.626 0.424 0.144
O 8f 0.838 0.266 0.262
O 8f 0.847 0.489 0.971
Rb has 8 O at 2.78–2.99 Å; V has 4 O at 1.65–1.80 Å; Ag has 6 O at 2.39–2.42 Å.

The relaxation of RbV2AgO6 on the coarser k-mesh, printed by the script:
step   energy/eV  volume/Å³  force/(eV/Å)  pressure/GPa  cycles
   1  -246.28994    312.616        0.1542        -1.173      14
   2  -246.31041    306.401        0.1621        -0.565      19
   3  -246.31589    304.375        0.1016         0.279      19
   4  -246.31028    305.688        0.1082         0.448      16
   5  -246.32858    307.971        0.0595        -0.395      15
   6  -246.33165    305.731        0.0366         0.136      15
   7  -246.33275     306.06        0.0066         0.033      23

VASP's OSZICAR for RbV2AgO6, on the final 4×3×3 k-mesh:
       N       E                     dE             d eps       ncg     rms          rms(c)
DAV:   1    -0.246354855685E+03   -0.24635E+03   -0.41332E+00  5992   0.190E+01    0.199E+01
DAV:   2    -0.246348734534E+03    0.61212E-02   -0.36660E-01  6496   0.979E+00    0.135E+01
DAV:   3    -0.246714567509E+03   -0.36583E+00   -0.61336E-01  6096   0.181E+01    0.497E+00
DAV:   4    -0.246324186876E+03    0.39038E+00   -0.36080E-01  6072   0.143E+01    0.175E+00
DAV:   5    -0.246332206386E+03   -0.80195E-02   -0.61971E-02  6464   0.164E+00    0.123E+00
DAV:   6    -0.246332514822E+03   -0.30844E-03   -0.51207E-03  6456   0.743E-01    0.610E-01
DAV:   7    -0.246332530899E+03   -0.16077E-04   -0.13612E-03  6496   0.270E-01    0.559E-01
DAV:   8    -0.246332557598E+03   -0.26699E-04   -0.54803E-04  6496   0.212E-01    0.182E-01
DAV:   9    -0.246332584790E+03   -0.27192E-04   -0.25219E-04  6448   0.112E-01    0.402E-01
DAV:  10    -0.246332585989E+03   -0.11993E-05   -0.84622E-05  5120   0.853E-02    0.932E-02
DAV:  11    -0.246332588714E+03   -0.27244E-05   -0.28574E-05  3568   0.474E-02
   1 F= -.24633259E+03 E0= -.24633259E+03  d E =-.359874E-38

K3RbV4O12, as DFT relaxed it:
P21/m; a 5.131, b 5.632, c 21.520, α 90.0, β 90.3, γ 90.0
K 2e 0.942 0.750 0.693
K 2e 0.939 0.250 0.551
K 2e 0.067 0.250 0.796
Rb 2e 0.069 0.750 0.948
V 2e 0.536 0.250 0.912
V 2e 0.534 0.750 0.823
V 2e 0.476 0.250 0.667
V 2e 0.474 0.750 0.578
O 2e 0.856 0.250 0.918
O 2e 0.854 0.750 0.817
O 2e 0.605 0.250 0.736
O 2e 0.600 0.750 0.509
O 4f 0.589 0.000 0.622
O 4f 0.423 0.999 0.868
O 2e 0.407 0.250 0.981
O 2e 0.403 0.750 0.753
O 2e 0.155 0.250 0.672
O 2e 0.153 0.750 0.573
Rb has 10 O at 2.88–3.38 Å; K has 8 O at 2.69–3.06 Å; V has 4 O at 1.63–1.80 Å.

The relaxation of K3RbV4O12 on the coarser k-mesh, printed by the script:
step   energy/eV  volume/Å³  force/(eV/Å)  pressure/GPa  cycles
   1   -448.5648    630.807        0.1965        -1.111      15
   2  -448.57399    618.271        0.1901        -0.455      22
   3  -448.58797    618.308        0.0698         0.236      16
   4  -448.59871    624.751        0.0734         0.026      23
   5  -448.60359    621.858        0.0091        -0.032      21

VASP's OSZICAR for K3RbV4O12, on the final 5×4×1 k-mesh:
       N       E                     dE             d eps       ncg     rms          rms(c)
DAV:   1    -0.449879944275E+03   -0.44988E+03   -0.89263E+00  6904   0.279E+01    0.434E+01
DAV:   2    -0.450528946488E+03   -0.64900E+00   -0.58373E+00  7080   0.431E+01    0.266E+01
DAV:   3    -0.453979827084E+03   -0.34509E+01   -0.95991E+00  7016   0.586E+01    0.244E+01
DAV:   4    -0.448955550241E+03    0.50243E+01   -0.40859E+00  6696   0.458E+01    0.503E+00
DAV:   5    -0.448638557584E+03    0.31699E+00   -0.11194E+00  7152   0.963E+00    0.186E+00
DAV:   6    -0.448608955207E+03    0.29602E-01   -0.13201E-01  7224   0.354E+00    0.821E-01
DAV:   7    -0.448603776210E+03    0.51790E-02   -0.23727E-02  7344   0.160E+00    0.384E-01
DAV:   8    -0.448604218621E+03   -0.44241E-03   -0.50874E-03  7280   0.756E-01    0.324E-01
DAV:   9    -0.448603690489E+03    0.52813E-03   -0.19784E-03  7200   0.614E-01    0.177E-01
DAV:  10    -0.448603439670E+03    0.25082E-03   -0.15033E-03  7384   0.423E-01    0.593E-02
DAV:  11    -0.448603451853E+03   -0.12183E-04   -0.51367E-04  6904   0.200E-01    0.490E-02
DAV:  12    -0.448603459280E+03   -0.74273E-05   -0.11173E-04  5680   0.101E-01
   1 F= -.44860346E+03 E0= -.44860346E+03  d E =-.441007E-22

KRbV2O6, as DFT relaxed it:
P21/m; a 5.162, b 5.647, c 10.936, α 90.0, β 90.6, γ 90.0
K 2e 0.063 0.750 0.602
Rb 2e 0.067 0.250 0.898
V 2e 0.533 0.750 0.828
V 2e 0.530 0.250 0.652
O 4f 0.579 0.999 0.259
O 2e 0.406 0.750 0.964
O 2e 0.397 0.250 0.516
O 2e 0.152 0.750 0.359
O 2e 0.148 0.250 0.161
Rb has 10 O at 2.89–3.40 Å; K has 8 O at 2.69–3.09 Å; V has 4 O at 1.63–1.80 Å.

The relaxation of KRbV2O6 on the coarser k-mesh, printed by the script:
step   energy/eV  volume/Å³  force/(eV/Å)  pressure/GPa  cycles
   1  -231.99164    322.092        0.2042        -1.045      13
   2  -231.98983     315.69        0.1889        -0.394      22
   3  -232.00265    316.729        0.0679         0.228      16
   4  -232.00698    318.688        0.0729         0.137      24
   5  -232.00975    318.786        0.0101        -0.036      18

VASP's OSZICAR for KRbV2O6, on the final 5×4×2 k-mesh:
       N       E                     dE             d eps       ncg     rms          rms(c)
DAV:   1    -0.239337331253E+03   -0.23934E+03   -0.14899E+01  7376   0.731E+01    0.446E+01
DAV:   2    -0.237901793115E+03    0.14355E+01   -0.22368E+01  7552   0.966E+01    0.327E+01
DAV:   3    -0.234109008096E+03    0.37928E+01   -0.11210E+01  7136   0.104E+02    0.221E+01
DAV:   4    -0.231983585405E+03    0.21254E+01   -0.20783E+00  7168   0.299E+01    0.331E+00
DAV:   5    -0.232011022685E+03   -0.27437E-01   -0.28081E-01  7456   0.566E+00    0.636E-01
DAV:   6    -0.232009806164E+03    0.12165E-02   -0.27358E-02  7776   0.173E+00    0.452E-01
DAV:   7    -0.232010215967E+03   -0.40980E-03   -0.56789E-03  7752   0.113E+00    0.403E-01
DAV:   8    -0.232009993877E+03    0.22209E-03   -0.25299E-03  7728   0.901E-01    0.164E-01
DAV:   9    -0.232010000291E+03   -0.64145E-05   -0.15172E-03  7776   0.458E-01    0.571E-02
DAV:  10    -0.232010031503E+03   -0.31212E-04   -0.43026E-04  7776   0.197E-01    0.324E-02
DAV:  11    -0.232010047987E+03   -0.16484E-04   -0.17462E-04  7664   0.114E-01    0.587E-02
DAV:  12    -0.232010053048E+03   -0.50607E-05   -0.55240E-05  5352   0.749E-02
   1 F= -.23201005E+03 E0= -.23201005E+03  d E =-.372335E-14

KRb3V4O12, as DFT relaxed it:
P-1; a 5.195, b 11.317, c 12.450, α 117.0, β 90.2, γ 90.1
K 2i 0.938 0.572 0.896
Rb 2i 0.066 0.824 0.395
Rb 2i 0.065 0.925 0.100
Rb 2i 0.930 0.676 0.598
V 2i 0.469 0.459 0.671
V 2i 0.465 0.793 0.838
V 2i 0.540 0.041 0.334
V 2i 0.533 0.701 0.154
O 2i 0.395 0.638 0.021
O 2i 0.403 0.105 0.466
O 2i 0.593 0.864 0.973
O 2i 0.595 0.390 0.536
O 2i 0.849 0.690 0.140
O 2i 0.855 0.049 0.349
O 2i 0.149 0.793 0.848
O 2i 0.153 0.454 0.661
O 2i 0.566 0.875 0.751
O 2i 0.439 0.871 0.244
O 2i 0.584 0.626 0.754
O 2i 0.580 0.379 0.759
Rb has 8 or 10 O at 2.83–3.44 Å; K has 8 O at 2.74–3.15 Å; V has 4 O at 1.63–1.80 Å.

The relaxation of KRb3V4O12 on the coarser k-mesh, printed by the script:
step   energy/eV  volume/Å³  force/(eV/Å)  pressure/GPa  cycles
   1  -479.37608    658.251        0.2035        -0.959      17
   2  -479.36777    645.167         0.198        -0.369      28
   3  -479.38961    646.863        0.1004         0.285      25
   4  -479.40374     651.97        0.0967         0.177      19
   5  -479.40894    652.029        0.0128        -0.022       5

VASP's OSZICAR for KRb3V4O12, on the final 5×3×2 k-mesh:
       N       E                     dE             d eps       ncg     rms          rms(c)
DAV:   1    -0.484059062429E+03   -0.48406E+03   -0.14299E+01 12472   0.415E+01    0.697E+01
DAV:   2    -0.483675799034E+03    0.38326E+00   -0.15654E+01 12856   0.607E+01    0.436E+01
DAV:   3    -0.488047295856E+03   -0.43715E+01   -0.20868E+01 11968   0.101E+02    0.334E+01
DAV:   4    -0.480142259040E+03    0.79050E+01   -0.47088E+00 12288   0.320E+01    0.783E+00
DAV:   5    -0.479521158631E+03    0.62110E+00   -0.13099E+00 12880   0.113E+01    0.307E+00
DAV:   6    -0.479409403312E+03    0.11176E+00   -0.37967E-01 13056   0.613E+00    0.131E+00
DAV:   7    -0.479409709244E+03   -0.30593E-03   -0.69703E-02 13136   0.264E+00    0.123E+00
DAV:   8    -0.479407993017E+03    0.17162E-02   -0.19766E-02 13056   0.157E+00    0.639E-01
DAV:   9    -0.479409915599E+03   -0.19226E-02   -0.77382E-03 13168   0.831E-01    0.508E-01
DAV:  10    -0.479408294228E+03    0.16214E-02   -0.27130E-03 12880   0.784E-01    0.230E-01
DAV:  11    -0.479407856379E+03    0.43785E-03   -0.16144E-03 12768   0.422E-01    0.114E-01
DAV:  12    -0.479407925093E+03   -0.68715E-04   -0.57633E-04 12112   0.199E-01    0.133E-01
DAV:  13    -0.479407940165E+03   -0.15072E-04   -0.18812E-04  9056   0.107E-01    0.170E-01
DAV:  14    -0.479407919745E+03    0.20420E-04   -0.19076E-04 11736   0.108E-01    0.805E-02
DAV:  15    -0.479407909630E+03    0.10115E-04   -0.46671E-05  7024   0.874E-02
   1 F= -.47940791E+03 E0= -.47940791E+03  d E =-.298008E-37

VAgO3, as DFT relaxed it:
Cm; a 17.868, b 3.558, c 7.945, α 90.0, β 104.5, γ 90.0
V 2a 0.679 0.000 0.561
V 2a 0.627 0.500 0.224
V 2a 0.820 0.500 0.436
V 2a 0.869 0.000 0.774
Ag 2a 0.746 0.000 0.041
Ag 2a 0.000 0.000 0.501
Ag 2a 0.547 0.000 0.863
Ag 2a 0.950 0.500 0.133
O 2a 0.847 0.500 0.710
O 2a 0.761 0.500 0.234
O 2a 0.591 0.000 0.594
O 2a 0.877 0.000 0.989
O 2a 0.650 0.000 0.283
O 2a 0.621 0.500 0.009
O 2a 0.689 0.500 0.492
O 2a 0.739 0.000 0.758
O 2a 0.808 0.000 0.498
O 2a 0.534 0.500 0.234
O 2a 0.962 0.000 0.764
O 2a 0.908 0.500 0.405
V has 5 O at 1.66–2.18 Å, not counting any longer bonds; Ag has 4 to 6 O at 2.22–2.48 Å.

The relaxation of VAgO3 on the coarser k-mesh, printed by the script:
step   energy/eV  volume/Å³  force/(eV/Å)  pressure/GPa  cycles
   1   -245.2705    248.927        0.5866        -3.143      11
   2  -245.32402    244.509        0.0504        -0.083      15
   3  -245.32441    244.435        0.0354         0.109      15
   4  -245.32481    244.462         0.005        -0.019      16

VASP's OSZICAR for VAgO3, on the final 7×3×3 k-mesh:
       N       E                     dE             d eps       ncg     rms          rms(c)
DAV:   1    -0.247117344156E+03   -0.24712E+03   -0.65812E+00 14640   0.356E+01    0.111E+01
DAV:   2    -0.250794135008E+03   -0.36768E+01   -0.13450E+01 14808   0.930E+01    0.163E+01
DAV:   3    -0.245502747798E+03    0.52914E+01   -0.33863E+00 14736   0.412E+01    0.429E+00
DAV:   4    -0.245345306244E+03    0.15744E+00   -0.64907E-01 15056   0.100E+01    0.167E+00
DAV:   5    -0.245328924999E+03    0.16381E-01   -0.16411E-01 14720   0.503E+00    0.864E-01
DAV:   6    -0.245324583965E+03    0.43410E-02   -0.43493E-02 14896   0.356E+00    0.508E-01
DAV:   7    -0.245322736810E+03    0.18472E-02   -0.94887E-03 15024   0.144E+00    0.301E-01
DAV:   8    -0.245322597167E+03    0.13964E-03   -0.32018E-03 14832   0.938E-01    0.179E-01
DAV:   9    -0.245322465819E+03    0.13135E-03   -0.77155E-04 14960   0.413E-01    0.114E-01
DAV:  10    -0.245322317064E+03    0.14876E-03   -0.29303E-04 14560   0.333E-01    0.313E-02
DAV:  11    -0.245322320887E+03   -0.38231E-05   -0.12391E-04 13768   0.104E-01    0.135E-02
DAV:  12    -0.245322324705E+03   -0.38174E-05   -0.59777E-06  6616   0.505E-02
   1 F= -.24532232E+03 E0= -.24532232E+03  d E =-.786777E-14

KVO3, as DFT relaxed it:
Pbcm; a 5.114, b 10.578, c 5.612, α 90.0, β 90.0, γ 90.0
K 4d 0.062 0.896 0.750
V 4d 0.472 0.159 0.750
O 4d 0.399 0.518 0.750
O 4d 0.850 0.649 0.750
O 4c 0.587 0.250 0.000
K has 8 O at 2.69–3.05 Å; V has 4 O at 1.64–1.80 Å.

The relaxation of KVO3 on the coarser k-mesh, printed by the script:
step   energy/eV  volume/Å³  force/(eV/Å)  pressure/GPa  cycles
   1  -216.53101    313.256        0.6052        -2.614      12
   2  -216.55846    307.031        0.5983        -2.013      12
   3  -216.58873     301.54        0.0584         0.269      12
   4  -216.59528    303.943        0.1029           0.2      14
   5  -216.59737    303.601         0.007        -0.043      12

VASP's OSZICAR for KVO3, on the final 5×4×2 k-mesh:
       N       E                     dE             d eps       ncg     rms          rms(c)
DAV:   1    -0.217160517355E+03   -0.21716E+03   -0.38063E+00  6968   0.267E+01    0.589E+00
DAV:   2    -0.217344032712E+03   -0.18352E+00   -0.20704E+00  7240   0.354E+01    0.749E+00
DAV:   3    -0.216592611677E+03    0.75142E+00   -0.55094E-01  7064   0.220E+01    0.104E+00
DAV:   4    -0.216597736405E+03   -0.51247E-02   -0.10742E-01  7544   0.240E+00    0.377E-01
DAV:   5    -0.216597935526E+03   -0.19912E-03   -0.56964E-03  7544   0.712E-01    0.203E-01
DAV:   6    -0.216597802744E+03    0.13278E-03   -0.10986E-03  7408   0.432E-01    0.839E-02
DAV:   7    -0.216597790716E+03    0.12028E-04   -0.17427E-04  6392   0.127E-01    0.337E-02
DAV:   8    -0.216597784354E+03    0.63614E-05   -0.35281E-05  5024   0.103E-01    0.127E-02
DAV:   9    -0.216597783506E+03    0.84834E-06   -0.43647E-06  3360   0.512E-02
   1 F= -.21659778E+03 E0= -.21659778E+03  d E =-.485146E-51

V4Ag2O11, as DFT relaxed it:
C2/m; a 15.092, b 3.552, c 9.337, α 90.0, β 127.4, γ 90.0
V 4i 0.866 0.500 0.581
V 4i 0.648 0.500 0.149
Ag 4i 0.112 0.000 0.715
O 4i 0.002 0.500 0.697
O 4i 0.821 0.500 0.360
O 4i 0.679 0.500 0.013
O 2a 0.000 0.000 0.000
O 4i 0.656 0.000 0.217
O 4i 0.166 0.000 0.409
V has 5 O at 1.60–2.11 Å, not counting any longer bonds; Ag has 5 O at 2.31–2.36 Å.

The relaxation of V4Ag2O11 on the coarser k-mesh, printed by the script:
step   energy/eV  volume/Å³  force/(eV/Å)  pressure/GPa  cycles
   1  -200.81771    203.241        0.8861        -3.526      12
   2  -200.83741    199.189        0.8637        -2.446      14
   3  -200.87011    197.794        0.0477         0.652      14
   4  -200.87487    199.228        0.0859        -0.063      13
   5  -200.87527    198.826        0.0071         -0.06      15

VASP's OSZICAR for V4Ag2O11, on the final 7×3×3 k-mesh:
       N       E                     dE             d eps       ncg     rms          rms(c)
DAV:   1    -0.201338741645E+03   -0.20134E+03   -0.44150E+00 11400   0.295E+01    0.557E+00
DAV:   2    -0.201950610491E+03   -0.61187E+00   -0.23544E+00 12256   0.410E+01    0.951E+00
DAV:   3    -0.200864789969E+03    0.10858E+01   -0.91475E-01 11792   0.291E+01    0.953E-01
DAV:   4    -0.200875200105E+03   -0.10410E-01   -0.11708E-01 12720   0.307E+00    0.633E-01
DAV:   5    -0.200874768232E+03    0.43187E-03   -0.17467E-02 11920   0.244E+00    0.354E-01
DAV:   6    -0.200873960611E+03    0.80762E-03   -0.30477E-03 12480   0.107E+00    0.216E-01
DAV:   7    -0.200873297706E+03    0.66291E-03   -0.10245E-03 11968   0.713E-01    0.567E-02
DAV:   8    -0.200873315596E+03   -0.17890E-04   -0.36343E-04 12184   0.221E-01    0.568E-02
DAV:   9    -0.200873297199E+03    0.18397E-04   -0.26792E-05  7392   0.108E-01    0.337E-02
DAV:  10    -0.200873290549E+03    0.66495E-05   -0.22680E-05  7200   0.510E-02    0.122E-02
DAV:  11    -0.200873290676E+03   -0.12730E-06   -0.41808E-06  4664   0.425E-02
   1 F= -.20087329E+03 E0= -.20087329E+03  d E =-.172882E-69

VAg3O4, as DFT relaxed it:
C2/c; a 9.856, b 4.974, c 10.181, α 90.0, β 115.2, γ 90.0
V 4e 0.500 0.036 0.250
Ag 8f 0.737 0.951 0.093
Ag 4a 0.500 0.500 0.000
O 8f 0.377 0.764 0.788
O 8f 0.406 0.833 0.102
V has 4 O at 1.72–1.73 Å; Ag has 4 O at 2.15–2.50 Å.

The relaxation of VAg3O4 on the coarser k-mesh, printed by the script:
step   energy/eV  volume/Å³  force/(eV/Å)  pressure/GPa  cycles
   1  -210.79682     230.95        0.3299        -2.154      10
   2  -210.82347    226.359        0.3245        -0.631      14
   3  -210.83978    225.456         0.062         0.079      12
   4  -210.84084     225.51        0.0259         0.153      13
   5  -210.84142    225.712        0.0146          0.01      14

VASP's OSZICAR for VAg3O4, on the final 5×5×3 k-mesh:
       N       E                     dE             d eps       ncg     rms          rms(c)
DAV:   1    -0.211239856820E+03   -0.21124E+03   -0.48514E+00 15064   0.248E+01    0.501E+00
DAV:   2    -0.211458343492E+03   -0.21849E+00   -0.19745E+00 15376   0.344E+01    0.678E+00
DAV:   3    -0.210837983913E+03    0.62036E+00   -0.79914E-01 16712   0.239E+01    0.107E+00
DAV:   4    -0.210842418967E+03   -0.44351E-02   -0.65215E-02 16272   0.197E+00    0.503E-01
DAV:   5    -0.210841686855E+03    0.73211E-03   -0.66952E-03 16160   0.987E-01    0.167E-01
DAV:   6    -0.210841500137E+03    0.18672E-03   -0.67461E-04 17008   0.423E-01    0.553E-02
DAV:   7    -0.210841513705E+03   -0.13569E-04   -0.87316E-05 14184   0.914E-02    0.276E-02
DAV:   8    -0.210841516376E+03   -0.26712E-05   -0.86145E-06  7592   0.506E-02
   1 F= -.21084152E+03 E0= -.21084152E+03  d E =-.207585E-17

The lowest states of the two searches for RbV2AgO6, in the potential:
group  atoms  Å³/atom  meV/atom
C2/c      20    15.63       0.0
C2/c      20    15.63       0.0
Pmc21     20    14.63      13.9
P-1       20    15.10      18.1
P-1       20    15.09      18.1
P1        60    15.12      18.2
P21       20    15.17      18.2
P21       20    15.15      18.2
P21/m     20    15.07      18.2
P21/m     20    15.08      18.2
P21       20    15.11      18.2
P21       20    15.11      18.2

The lowest of them:
C2/c; a 10.657, b 10.363, c 5.794, α 90.0, β 102.3, γ 90.0
Rb 4e 0.000 0.304 0.750
V 8f 0.785 0.417 0.211
Ag 4e 0.000 0.101 0.250
O 8f 0.627 0.419 0.150
O 8f 0.839 0.269 0.265
O 8f 0.846 0.488 0.971
Rb has 8 O at 2.80–2.99 Å; V has 4 O at 1.64–1.81 Å; Ag has 6 O at 2.43–2.46 Å.

The lowest states of the two searches for KV2AgO6, in the potential:
group  atoms  Å³/atom  meV/atom
C2/c      20    14.99       0.0
C2/c      20    14.99       0.0
P-1       40    15.42       8.9
P1        60    15.48       9.6
P1        60    15.47      12.1
P1        40    15.41      13.0
P1        60    15.49      13.3
Pmc21     20    15.24      15.0
Cmc21     20    14.10      16.4
P21/m     20    15.41      17.1
Pm        10    15.43      17.3
P1        30    15.66      18.0

The lowest of them:
C2/c; a 10.685, b 9.992, c 5.759, α 90.0, β 102.7, γ 90.0
K 4e 0.000 0.192 0.750
V 8f 0.712 0.413 0.773
Ag 4e 0.000 0.595 0.750
O 8f 0.652 0.483 0.017
O 8f 0.845 0.761 0.791
O 8f 0.871 0.410 0.837
K has 8 O at 2.68–2.91 Å; V has 4 O at 1.64–1.81 Å; Ag has 6 O at 2.40–2.47 Å.

The lowest states of the two searches for KRbV2O6, in the potential:
group  atoms  Å³/atom  meV/atom
P21/m     20    16.11       0.0
P21/m     20    16.11       0.0
Pma2      20    16.14       1.6
Pma2      20    16.14       1.6
Pmc21     20    16.18       3.3
Pmc21     20    16.17       3.3
C2/c      20    17.31       4.4
C2/c      20    17.31       4.4
Cc        20    17.30       9.6
P1        40    17.36       9.7
P1        40    17.35       9.7
P1        40    17.34       9.9

The lowest of them:
P21/m; a 5.164, b 5.688, c 10.966, α 90.0, β 90.6, γ 90.0
K 2e 0.065 0.750 0.603
Rb 2e 0.068 0.250 0.897
V 2e 0.533 0.750 0.828
V 2e 0.529 0.250 0.654
O 4f 0.581 0.999 0.258
O 2e 0.407 0.750 0.965
O 2e 0.396 0.250 0.518
O 2e 0.153 0.750 0.358
O 2e 0.148 0.250 0.160
Rb has 10 O at 2.87–3.42 Å; K has 8 O at 2.71–3.10 Å; V has 4 O at 1.64–1.81 Å.

The lowest states of the two searches for KRb3V4O12, in the potential:
group  atoms  Å³/atom  meV/atom
P-1       40    16.46       0.0
P-1       40    16.46       0.1
P-1       40    16.46       0.1
P21/m     40    16.46       0.3
P21/m     40    16.46       0.4
P2        40    16.46       0.4
Pm        20    16.48       0.4
Pm        20    16.48       0.4
Pmn21     40    16.47       0.5
P2        40    16.47       0.5
P2        40    16.47       0.5
P1        40    16.47       0.9

The lowest of them:
P-1; a 5.196, b 11.393, c 12.495, α 117.1, β 90.2, γ 90.1
K 2i 0.936 0.571 0.895
Rb 2i 0.067 0.824 0.395
Rb 2i 0.067 0.925 0.101
Rb 2i 0.928 0.676 0.599
V 2i 0.470 0.459 0.671
V 2i 0.466 0.792 0.837
V 2i 0.538 0.041 0.333
V 2i 0.530 0.702 0.156
O 2i 0.392 0.639 0.023
O 2i 0.405 0.106 0.467
O 2i 0.592 0.863 0.972
O 2i 0.596 0.390 0.536
O 2i 0.846 0.691 0.140
O 2i 0.855 0.049 0.349
O 2i 0.149 0.794 0.847
O 2i 0.153 0.453 0.659
O 2i 0.569 0.875 0.751
O 2i 0.434 0.872 0.245
O 2i 0.585 0.626 0.754
O 2i 0.583 0.378 0.758
Rb has 9 or 10 O at 2.84–3.44 Å; K has 8 O at 2.76–3.17 Å; V has 4 O at 1.64–1.81 Å.

The lowest states of the two searches for K3RbV4O12, in the potential:
group  atoms  Å³/atom  meV/atom
P21/m     40    15.77       0.0
P-1       40    15.78       0.8
P-1       40    15.78       0.8
Pma2      40    15.79       0.8
P-1       40    15.78       0.9
P21/m     40    15.78       1.1
P2        40    15.79       1.2
P21/m     40    15.79       1.2
P21       40    15.79       1.2
Pm        20    15.80       1.3
Pm        40    15.80       1.5
P-1       40    15.79       1.6

The lowest of them:
P21/m; a 5.146, b 5.675, c 21.601, α 90.0, β 90.3, γ 90.0
K 2e 0.942 0.750 0.694
K 2e 0.938 0.250 0.552
K 2e 0.069 0.250 0.798
Rb 2e 0.070 0.750 0.948
V 2e 0.535 0.250 0.913
V 2e 0.532 0.750 0.824
V 2e 0.478 0.250 0.667
V 2e 0.476 0.750 0.579
O 2e 0.855 0.250 0.919
O 2e 0.852 0.750 0.818
O 2e 0.607 0.250 0.736
O 2e 0.603 0.750 0.509
O 4f 0.592 0.000 0.623
O 4f 0.421 0.999 0.869
O 2e 0.407 0.250 0.982
O 2e 0.401 0.750 0.755
O 2e 0.158 0.250 0.672
O 2e 0.156 0.750 0.573
Rb has 10 O at 2.87–3.41 Å; K has 8 O at 2.70–3.09 Å; V has 4 O at 1.64–1.81 Å.

The lowest states of the two searches for VAgO3, in the potential:
group    atoms  Å³/atom  meV/atom
Cm          20    12.44       0.0
Cm          20    12.44       0.0
C2/m        20    12.48       5.6
P212121     20    12.63       8.5
P212121     20    12.63       8.5
P21         20    13.16      10.0
P21         20    13.16      10.0
Pnma        20    13.74      10.2
Pnma        20    13.75      10.2
P212121     20    13.71      10.3
P212121     20    13.71      10.3
Pm          30    13.96      11.7

The lowest of them:
Cm; a 18.013, b 3.578, c 7.985, α 90.0, β 104.7, γ 90.0
V 2a 0.821 0.500 0.441
V 2a 0.873 0.000 0.774
V 2a 0.680 0.000 0.561
V 2a 0.631 0.500 0.229
Ag 2a 0.755 0.500 0.959
Ag 2a 0.500 0.500 0.499
Ag 2a 0.951 0.500 0.139
Ag 2a 0.553 0.000 0.866
O 2a 0.653 0.000 0.290
O 2a 0.738 0.000 0.763
O 2a 0.908 0.500 0.409
O 2a 0.625 0.500 0.015
O 2a 0.849 0.500 0.717
O 2a 0.878 0.000 0.987
O 2a 0.811 0.000 0.510
O 2a 0.762 0.500 0.244
O 2a 0.692 0.500 0.498
O 2a 0.965 0.000 0.767
O 2a 0.538 0.500 0.236
O 2a 0.593 0.000 0.592
V has 5 O at 1.65–2.15 Å, not counting any longer bonds; Ag has 4 to 6 O at 2.25–2.50 Å.

The lowest states of the two searches for V2Ag4O7, in the potential:
group  atoms  Å³/atom  meV/atom
Cmc21     26    13.08       0.0
Cmc21     26    13.08       0.0
Ama2      26    13.18       0.6
Ama2      26    13.18       0.6
Amm2      26    13.09       0.9
Amm2      26    13.10       0.9
Cmcm      26    13.30       1.0
Cmcm      26    13.30       1.0
Cm        26    13.23       1.5
C2        26    13.18       3.8
C2        26    13.18       3.8
C2/c      26    14.20       4.6

The lowest of them:
Cmc21; a 9.385, b 5.398, c 13.422, α 90.0, β 90.0, γ 90.0
V 4a 0.000 0.945 0.497
V 4a 0.000 0.003 0.746
Ag 8b 0.838 0.529 0.125
Ag 8b 0.684 0.040 0.869
O 8b 0.842 0.846 0.734
O 4a 0.000 0.136 0.395
O 4a 0.000 0.706 0.291
O 8b 0.650 0.266 0.498
O 4a 0.000 0.126 0.607
V has 4 or 5 O at 1.69–2.15 Å, not counting any longer bonds; Ag has 5 or 6 O at 2.33–2.69 Å.

The lowest states of the two searches for KVAg2O4, in the potential:
group  atoms  Å³/atom  meV/atom
I-42m      8    15.12       0.0
I-42m      8    15.12       0.0
Cm        32    15.32       5.0
P3121     24    15.54       5.7
P3121     24    15.54       5.7
Cc        16    15.43       6.0
Cc        16    15.44       6.0
P21       32    15.42       6.5
C2        24    15.52       6.7
P1        32    15.39       7.4
Pmn21     16    15.47       8.4
P1        32    15.43       9.4

The lowest of them:
I-42m; a 5.843, b 5.843, c 7.084, α 90.0, β 90.0, γ 90.0
K 2a 0.000 0.000 0.000
V 2b 0.000 0.000 0.500
Ag 4d 0.500 0.000 0.250
O 8i 0.171 0.829 0.639
K has 8 O at 2.89–2.92 Å; V has 4 O at 1.72 Å; Ag has 4 O at 2.30 Å.

The lowest states of the two searches for RbVAg2O4, in the potential:
group  atoms  Å³/atom  meV/atom
P3121     24    16.00       0.0
P3121     24    16.00       0.0
I-42m      8    15.67       0.1
I-42m      8    15.67       0.1
C2        24    15.95       2.4
Cc        16    15.88       3.2
Cm        32    15.86       4.4
Cm        32    15.86       4.4
P1        48    15.99       7.9
P1        48    16.05       8.7
P1        48    16.05       8.7
P1        24    16.02       8.8

The lowest of them:
P3121; a 5.626, b 5.626, c 14.009, α 90.0, β 90.0, γ 120.0
Rb 3b 0.594 0.594 0.500
V 3a 0.000 0.292 0.667
Ag 6c 0.293 0.938 0.588
O 6c 0.976 0.456 0.767
O 6c 0.291 0.264 0.675
Rb has 8 O at 2.92–3.08 Å; V has 4 O at 1.72 Å; Ag has 4 O at 2.21–2.46 Å.

The lowest states of the two searches for KRb2V5O14, in the potential:
group  atoms  Å³/atom  meV/atom
Pc        44    15.10       0.0
Pc        44    15.10       0.0
P1        44    15.09       0.2
P1        44    15.09       0.2
P1        44    15.09       0.2
P1        44    15.09       0.2
Cc        44    15.04       0.2
Cc        44    15.05       0.3
P1        44    15.09       0.4
P1        44    15.09       0.4
P1        44    15.08       0.4
P1        44    15.08       0.4

The lowest of them:
Pc; a 5.080, b 15.068, c 8.680, α 90.0, β 90.2, γ 90.0
K 2a 0.995 0.054 0.701
Rb 2a 0.017 0.247 0.111
Rb 2a 0.016 0.555 0.191
V 2a 0.540 0.588 0.497
V 2a 0.524 0.243 0.731
V 2a 0.518 0.370 0.392
V 2a 0.534 0.077 0.003
V 2a 0.526 0.860 0.879
O 2a 0.219 0.588 0.497
O 2a 0.210 0.240 0.749
O 2a 0.205 0.381 0.375
O 2a 0.582 0.749 0.831
O 2a 0.569 0.664 0.082
O 2a 0.657 0.330 0.873
O 2a 0.652 0.393 0.182
O 2a 0.652 0.515 0.931
O 2a 0.213 0.074 0.001
O 2a 0.212 0.872 0.875
O 2a 0.610 0.170 0.585
O 2a 0.647 0.840 0.381
O 2a 0.652 0.900 0.688
O 2a 0.660 0.024 0.447
Rb has 11 O at 2.87–3.45 Å; K has 10 O at 2.81–3.31 Å; V has 4 or 5 O at 1.60–1.98 Å, not counting any longer bonds.
